# Optical properties: Ca2Sn5I2O6, polymorph S5

The nominal charges in Ca2Sn5I2O6 are Ca +2, Sn +2, I -1 and O -2.

Optical properties of Ca2Sn5I2O6 in polymorph S5
Structure: S5 (P1), 15 atoms
Method: independent electrons in r²SCAN+rVV10, shifted by 0.38 eV to HSE06's gap
Left out: excitons, local fields (not in the ±; a field response has them), transitions that need a phonon, spin–orbit coupling in the spectrum, bands over 24 eV up


VASP, static dielectric tensor before the shift
     E(ev)        X           Y           Z          XY          YZ          ZX
    0.000000    6.231409    6.764166    6.341703   -0.307384    0.650614    0.205621

VASP, HSE06's levels at the band edges (eV; by the count of electrons each point's lower half is filled, as VASP's occupations are smeared and points of no weight don't set its Fermi level)
 k-point    15 :      -0.5000    0.5000    0.0000
  band No.  band energies     occupation
     69       3.1767      2.00000
     70       4.0518      0.00628
     71       5.9708      0.00000
     72       6.9014      0.00000

Direct transitions in r²SCAN+rVV10, with oscillator strengths f along x, y, z
lowest: 1.537 eV at (-0.5, 0.5, 0), (O p 32%, Sn s 25%, I p 23% and Sn p 16%) → (Sn p 58% and O p 17%), f = 0.0824, 1.1670, 0.8879

First and highest prominent peaks of the mean ε₂ below 12 eV
3.14 eV: 4.86, O p → Sn p 20% and Sn s → Sn p 13%
5.16 eV: 6.83, O p → Sn p 21% and I p → Sn p 14%

Colour of daylight after 10 µm (CIELAB)
after the shift: L* 41, a* 84, b* 71
with no shift: L* 0, a* 0, b* 0

Values (± is the change between k-meshes, and at least the last digit)
Gap in r²SCAN+rVV10 (eV): 1.54
Gap in HSE06 (eV): 1.92 ± 0.02
Least direct gap after the shift (eV): 1.92 ± 0.02
Gap in HSE06 with r²SCAN's spin–orbit change (eV): 1.89 ± 0.02
Mean electronic permittivity after the shift: 6.02 ± 0.02
Most that the missing bands could add to it, by the sum rule: 0.45
Mean permittivity with no shift: 6.45
Mean index at 1064 nm: 2.526 ± 0.004
Birefringence at 1064 nm without local fields: 0.337 ± 0.003
Energy at which absorption first reaches 1 per µm (eV): 2.11 ± 0.06
Absorption 0.5 eV above the least direct gap (1/µm): 6.4 ± 1.3
Exciton's binding in the hydrogen model (meV): 131
Exciton's radius in the hydrogen model (Å): 9.1
Ideal solar efficiency of a 500 nm film (%): 18.3 ± 1.2
Solar limit of a perfect absorber with the same gap (%): 24.6 ± 0.4



Wall time and hardware
Rough PBE steps, only to start the orbitals (for the spectrum), in VASP at 600 eV, 15 atoms of S5 (P1), 19 k-points, 84 bands: 94 s on 16 CPU cores (AMD EPYC)
r²SCAN+rVV10, self-consistent (for the spectrum), in VASP at 600 eV, 15 atoms of S5 (P1), 19 k-points, 84 bands: 201 s on 16 CPU cores (AMD EPYC)
r²SCAN+rVV10, dielectric function at the held density (for the spectrum), in VASP at 600 eV, 15 atoms of S5 (P1), 19 k-points, 176 bands: 296 s on 16 CPU cores (AMD EPYC)
r²SCAN+rVV10, dielectric function at the held density (for the spectrum), in VASP at 600 eV, 15 atoms of S5 (P1), 42 k-points, 176 bands: 638 s on 16 CPU cores (AMD EPYC)
r²SCAN+rVV10, dipoles at single k-points at the held density (for the spectrum), in VASP at 600 eV, 15 atoms of S5 (P1), 3 k-points, 96 bands: 41 s on 16 CPU cores (AMD EPYC)
Rough PBE steps, only to start the orbitals (for HSE06's gap), in VASP at 500 eV, 15 atoms of S5 (P1), 14 k-points, 84 bands: 69 s on 16 CPU cores (AMD EPYC)
r²SCAN, self-consistent (for HSE06's gap), in VASP at 500 eV, 15 atoms of S5 (P1), 14 k-points, 84 bands: 82 s on 16 CPU cores (AMD EPYC)
r²SCAN, continued with the band edges' points (for HSE06's gap), in VASP at 500 eV, 15 atoms of S5 (P1), 15 k-points, 84 bands: 87 s on 16 CPU cores (AMD EPYC)
HSE06, self-consistent from converged r²SCAN orbitals (for HSE06's gap), in VASP at 500 eV, 15 atoms of S5 (P1), 15 k-points, 80 bands: 3298 s on 16 CPU cores (AMD EPYC)
Rough PBE steps, only to start the orbitals (for the error bar of HSE06's gap), in VASP at 500 eV, 15 atoms of S5 (P1), 8 k-points, 84 bands: 30 s on 16 CPU cores (AMD EPYC)
r²SCAN, self-consistent (for the error bar of HSE06's gap), in VASP at 500 eV, 15 atoms of S5 (P1), 8 k-points, 84 bands: 62 s on 16 CPU cores (AMD EPYC)
r²SCAN, continued with the band edges' points (for the error bar of HSE06's gap), in VASP at 500 eV, 15 atoms of S5 (P1), 8 k-points, 84 bands: 54 s on 16 CPU cores (AMD EPYC)
HSE06, self-consistent from converged r²SCAN orbitals (for the error bar of HSE06's gap), in VASP at 500 eV, 15 atoms of S5 (P1), 8 k-points, 80 bands: 555 s on 16 CPU cores (AMD EPYC)
Rough PBE steps, only to start the orbitals (for the spin–orbit change), in VASP at 500 eV, 15 atoms of S5 (P1), 8 k-points, 84 bands: 30 s on 16 CPU cores (AMD EPYC)
r²SCAN, self-consistent (for the spin–orbit change), in VASP at 500 eV, 15 atoms of S5 (P1), 8 k-points, 84 bands: 64 s on 16 CPU cores (AMD EPYC)
r²SCAN, continued with the band edges' points (for the spin–orbit change), in VASP at 500 eV, 15 atoms of S5 (P1), 8 k-points, 84 bands: 56 s on 16 CPU cores (AMD EPYC)
Rough PBE steps, only to start the orbitals of spinors (for the spin–orbit change), in VASP at 500 eV, 15 atoms of S5 (P1), 8 k-points, 168 bands: 147 s on 16 CPU cores (AMD EPYC)
r²SCAN with spin–orbit coupling, self-consistent (for the spin–orbit change), in VASP at 500 eV, 15 atoms of S5 (P1), 8 k-points, 168 bands: 335 s on 16 CPU cores (AMD EPYC)
r²SCAN with spin–orbit coupling, continued with the band edges' points (for the spin–orbit change), in VASP at 500 eV, 15 atoms of S5 (P1), 8 k-points, 168 bands: 241 s on 16 CPU cores (AMD EPYC)

Further known sources of error: the limited number of empty bands.
